# Charges and bonding: Sr3Y13Al4, polymorph S6

Calculated with VASP (r²SCAN+rVV10 and r²SCAN).

Sr3Y13Al4 is treated as an alloy, with no charges.

Charges and bonding of Sr3Y13Al4 in polymorph S6
Structure: S6 (P1), 40 atoms
Method: Bader basins of the density in r²SCAN with rVV10, by critic2

Bader charges (e) and basin volumes (Å³), as each element's mean (± is the change with lighter settings, and at least 0.01)
Sr: +0.61 ± 0.01, volume 36.7, sites from +0.27 to +0.74
Y: +0.57 ± 0.01, volume 28.9, sites from -0.43 to +1.16
Al: -2.21 ± 0.01, volume 38.6, sites from -2.31 to -2.15
Away from the nuclei: 0.023 electrons per atom

Hirshfeld charges (e), as each element's mean
Sr +0.02, Y +0.04, Al -0.16

Least density on the line between neighbours (e/Å³), as a mean, with their mean distance and the ELF there
Y–Al: 0.15 at 3.14 Å, ELF 0.22
Y–Y: 0.09 at 3.63 Å, ELF 0.22
Sr–Y: 0.06 at 3.98 Å, ELF 0.21
Sr–Sr: 0.05 at 4.02 Å, ELF 0.20
Only the outer shell of Al counts in this ELF, which raises it beside that element even where a bond is ionic. A high value there doesn't show covalent bonding.

Range of the smooth density's electrostatic energy at the nuclei, among each element's sites (eV; not core levels: no exchange, correlation or one-centre terms)
Sr 0.28, Y 0.79, Al 0.38

Wall time and hardware
Rough PBE steps, only to start the orbitals (for the charges; the 2 starts that it took to settle the electrons), in VASP at 600 eV, 40 atoms of S6 (P1), 28 k-points, 224 bands: 3297 s on 16 CPU cores (AMD EPYC)
r²SCAN+rVV10, self-consistent (for the charges; the 2 passes that it took to settle the electrons), in VASP at 600 eV, 40 atoms of S6 (P1), 28 k-points, 224 bands: 23443 s on 16 CPU cores (AMD EPYC)
r²SCAN+rVV10, ELF of converged orbitals (for the charges), in VASP at 600 eV, 40 atoms of S6 (P1), 28 k-points, 224 bands: 50 s on 16 CPU cores (AMD EPYC)
Rough PBE steps, only to start the orbitals (for the charges' error bars; the 2 starts that it took to settle the electrons), in VASP at 500 eV, 40 atoms of S6 (P1), 8 k-points, 222 bands: 817 s on 16 CPU cores (AMD EPYC)
r²SCAN, self-consistent (for the charges' error bars; the 3 passes that it took to settle the electrons), in VASP at 500 eV, 40 atoms of S6 (P1), 8 k-points, 222 bands: 6005 s on 16 CPU cores (AMD EPYC)
Rough PBE steps, only to start the orbitals (for the charges' error bars), in VASP at 500 eV, 40 atoms of S6 (P1), 8 k-points, 224 bands: 427 s on 16 CPU cores (AMD EPYC)
r²SCAN, self-consistent (for the charges' error bars), in VASP at 500 eV, 40 atoms of S6 (P1), 8 k-points, 224 bands: 2303 s on 16 CPU cores (AMD EPYC)
Bader basins in critic2, 40 atoms of S6 (P1), grid 64×216×480: 24.8 s with 16 CPU threads (AMD EPYC)
Hirshfeld charges in critic2, 40 atoms of S6 (P1), grid 64×216×480: 41.3 s with 16 CPU threads (AMD EPYC)
